# Local structure and the atoms' vibrations: ScTl8FeBr12Cl2, polymorph S1031

The nominal charges in ScTl8FeBr12Cl2 are Sc +3, Tl +1, Fe +3, Br -1 and Cl -1.

Local structure and the atoms' vibrations of polymorph S1031: near contacts, from the learned potential's harmonic phonons
| Pair | Contacts in the primitive cell | Mean length (Å) | Static variance (Å²) | Thermal σ² at 20 K (Å²) | At 300 K | Range of lengths (Å) | Range of σ² at 300 K |
| --- | --- | --- | --- | --- | --- | --- | --- |
| Sc–Cl | 2 | 2.439 | 0.0003 | 0.0029 | 0.0052 | 2.423 to 2.455 | 0.0049 to 0.0056 |
| Tl–Cl from 3.12 Å | 7 | 3.261 | 0.0052 | 0.0064 | 0.0399 | 3.119 to 3.349 | 0.0250 to 0.0502 |
| Tl–Cl from 4.04 Å | 1 | 4.044 | 0.0000 | 0.0080 | 0.0726 | 4.044 to 4.044 | 0.0726 to 0.0726 |
| Sc–Br | 4 | 2.668 | 0.0014 | 0.0029 | 0.0075 | 2.631 to 2.719 | 0.0065 to 0.0092 |
| Fe–Br | 6 | 2.555 | 0.0025 | 0.0031 | 0.0099 | 2.480 to 2.622 | 0.0065 to 0.0134 |
| Tl–Br | 53 | 3.376 | 0.0144 | 0.0051 | 0.0395 | 3.130 to 3.605 | 0.0203 to 0.0839 |
| Tl–Tl from 3.48 Å | 1 | 3.480 | 0.0000 | 0.0033 | 0.0266 | 3.480 to 3.480 | 0.0266 to 0.0266 |
| Tl–Tl from 3.75 Å | 1 | 3.745 | 0.0000 | 0.0043 | 0.0395 | 3.745 to 3.745 | 0.0395 to 0.0395 |
| Tl–Tl from 3.98 Å | 7 | 4.094 | 0.0060 | 0.0050 | 0.0494 | 3.979 to 4.197 | 0.0448 to 0.0556 |

The atoms' vibrations in S1031, where β is the reduced partition function ratio for a nominal isotope one unit heavier than the element's mean mass
| Element | Kinetic energy at 300 K (meV) | Mean force constant (N/m) | 1000 ln β per mass unit at 300 K | At 600 K |
| --- | --- | --- | --- | --- |
| Cl | 40.91 | 61 | 2.26 | 0.57 |
| Sc | 42.87 | 150 | 3.45 | 0.88 |
| Fe | 41.04 | 101 | 1.54 | 0.39 |
| Br | 39.53 | 48 | 0.36 | 0.09 |
| Tl | 38.92 | 24 | 0.03 | 0.01 |

Limits and warnings
The motion is harmonic, so the peaks are symmetric. These values have no error bar of their own.
With the force constants interpolated between the supercell's own wave vectors, S1031 has imaginary modes down to 0.10i THz, which are left out of any sum that meets them. At q = (−1/11, −1/11, −1/11) in the conventional cell's reciprocal axes, interpolation gives 0.10i THz, and a supercell that holds that wave vector gives 0.18 THz. So that mode is an artefact of the interpolation.
The potential has no spins, so magnetic order, its heat capacity and its coupling to the lattice are left out.
In S1031 54% of the rms force at 600 K isn't harmonic, so its values at that temperature and above are rough.
For Tl in S1031 47% of the rms force isn't harmonic at 300 K, so that element's motion is rough from there.
No separate long-range electric term is added to the phonons, so the splitting of longitudinal from transverse optical modes is missing at Γ and rough near it.
The Tl–Br shell has no clear end, as the next distance after 3.605 Å is 3.824 Å.

Wall time and hardware
The phonons, the pair distributions and the neutron spectra together, in the learned potential, for S1031 (24 atoms in the cell): 9 s on one H100 and 20 CPU cores, both shared with up to five other calculations.
